# Inelastic neutron scattering: Ga2Ir3Pb3O12, polymorph F3

The nominal charges in Ga2Ir3Pb3O12 are Ga +3, Ir +4, Pb +2 and O -2.

Inelastic neutron scattering of polymorph F3: peaks of a powder's coherent one-phonon spectrum at 20 K, from the learned potential's phonons, averaged over Q from 2 to 10 1/Å
Polymorph F3's values are those of ordering F3-1 (Cm, 20 atoms) alone. It stands for 100% of the weight at 300 K, which is its own and that of any other orderings that weren't calculated and are assigned to it. It is periodic, so disorder among the sites isn't included.
A peak is a bin, 1.22 meV wide, that stands over three combined standard errors above the dip between it and any higher one. The search starts after the first bin that lies wholly above 0.1 THz, and at most the ten highest are listed.
| Energy (meV) | THz | S (fm² per meV and atom) | Standard error of S over ten batches of directions |
| --- | --- | --- | --- |
| 5.5 | 1.33 | 0.1124 | ±0.0028 |
| 8.0 | 1.92 | 0.1250 | ±0.0029 |
| 15.3 | 3.70 | 0.0741 | ±0.0016 |
| 31.2 | 7.55 | 0.0434 | ±0.0010 |
| 33.7 | 8.14 | 0.0440 | ±0.0012 |
| 37.3 | 9.03 | 0.0426 | ±0.0006 |
| 43.5 | 10.51 | 0.0554 | ±0.0009 |
| 47.1 | 11.39 | 0.0537 | ±0.0007 |
| 63.0 | 15.24 | 0.0487 | ±0.0010 |
| 67.9 | 16.43 | 0.0426 | ±0.0011 |

Limits and warnings
The bars cover the sampling alone. Incoherent scattering, absorption, scattering by several phonons and the modes' widths are left out, as is which Q and E an instrument can reach.
For Pb in F3 43% of the rms force isn't harmonic at 600 K, so that element's motion is rough from there.
No separate long-range electric term is added to the phonons, so the splitting of longitudinal from transverse optical modes is missing at Γ and rough near it.
Neutrons are strongly absorbed by natural Ir, and that absorption is left out.
The potential has no spins, and magnetic scattering is left out.

Wall time and hardware
The phonons, the pair distributions and the neutron spectra together, in the learned potential, for F3 (20 atoms in the cell): 42 s on one H100 and 20 CPU cores, both shared with up to five other calculations.
